# Thermodynamic integration for F1-1: MgGa2Ge20

Its self-consistent runs, the preliminary ones and those for corrections included. Energies and band edges depend on the cutoff and k-points, and different programs and functionals share no zero
| Program | Functional | Cutoff (eV) | Cell | Å³/atom | k-points | Energy (eV) | Pressure (GPa) | Largest force (eV/Å) |
| --- | --- | --- | --- | --- | --- | --- | --- | --- |
| VASP | r2scan+rvv10 | 600 | Mg1Ga2Ge20 | 22.527 | 14 | −295.21415 | −1.049 | 0.0900 |
| VASP | r2scan+rvv10 | 600 | Mg1Ga2Ge20 | 24.388 | 25 | −290.69474 | −3.515 | 5.1230 |
| VASP | r2scan+rvv10 | 600 | Mg2Ga4Ge40 | 23.019 | 14 | −587.39711 | 0.131 | 1.9104 |
| VASP | r2scan+rvv10 | 600 | Mg2Ga4Ge40 | 22.555 | 14 | −588.30057 | −0.763 | 2.2538 |
| VASP | r2scan+rvv10 | 600 | Mg1Ga2Ge20 | 23.796 | 25 | −288.59681 | −1.957 | 1.6912 |
| VASP | r2scan+rvv10 | 600 | Mg2Ga4Ge40 | 21.786 | 14 | −576.78715 | 0.511 | 3.8266 |
| VASP | r2scan+rvv10 | 600 | Mg1Ga2Ge20 | 22.670 | 25 | −294.60617 | −1.079 | 0.9036 |
| VASP | r2scan+rvv10 | 600 | Mg2Ga4Ge40 | 23.453 | 14 | −584.45166 | −2.455 | 3.2055 |
| VASP | r2scan+rvv10 | 600 | Mg1Ga2Ge20 | 22.809 | 25 | −292.24837 | −1.401 | 2.3170 |
| VASP | r2scan+rvv10 | 600 | Mg2Ga4Ge40 | 22.514 | 14 | −588.66740 | −0.705 | 1.5233 |
| VASP | r2scan+rvv10 | 600 | Mg1Ga2Ge20 | 23.299 | 25 | −292.88960 | −2.369 | 2.1765 |
| VASP | r2scan+rvv10 | 600 | Mg2Ga4Ge40 | 23.740 | 14 | −572.35282 | −2.362 | 3.6168 |
| VASP | r2scan+rvv10 | 600 | Mg1Ga2Ge20 | 23.053 | 25 | −292.51384 | −1.246 | 2.8869 |
| VASP | r2scan+rvv10 | 600 | Mg2Ga4Ge40 | 22.918 | 14 | −569.14555 | −2.012 | 2.5753 |
